# A pull to the peak of the stress for S99: Fr3Pd5

Its self-consistent runs, the preliminary ones and those for corrections included. Energies and band edges depend on the cutoff and k-points, and different programs and functionals share no zero
| Program | Functional | Cutoff (eV) | Cell | Å³/atom | k-points | Energy (eV) | Pressure (GPa) | Largest force (eV/Å) |
| --- | --- | --- | --- | --- | --- | --- | --- | --- |
| Our DFT code | r2scan+rvv10 | 500 | Fr6Pd10 | 34.021 | 24 | −158165.18521 | 0.003 | 0.0043 |
| Our DFT code | r2scan+rvv10 | 500 | Fr6Pd10 | 34.021 | 50 | −158165.16929 | 0.024 | 0.0125 |
| Our DFT code | r2scan+rvv10 | 500 | Fr6Pd10 | 34.169 | 39 | −158165.17614 | −0.302 | 0.0012 |
| Our DFT code | r2scan+rvv10 | 500 | Fr6Pd10 | 34.512 | 39 | −158165.17453 | −0.407 | 0.0003 |
| Our DFT code | r2scan+rvv10 | 500 | Fr6Pd10 | 34.512 | 39 | −158165.16656 | −0.582 | 0.0019 |
| Our DFT code | r2scan+rvv10 | 500 | Fr6Pd10 | 34.168 | 39 | −158165.16854 | −0.489 | 0.0010 |
| Our DFT code | r2scan+rvv10 | 500 | Fr6Pd10 | 34.358 | 39 | −158165.17671 | −0.298 | 0.0018 |
| Our DFT code | r2scan+rvv10 | 500 | Fr6Pd10 | 35.361 | 39 | −158164.95791 | −1.053 | 0.0005 |
| Our DFT code | r2scan+rvv10 | 500 | Fr6Pd10 | 34.687 | 39 | −158164.96413 | −1.071 | 0.0013 |
| Our DFT code | r2scan+rvv10 | 500 | Fr6Pd10 | 35.064 | 39 | −158164.38179 | −1.830 | 0.0038 |
| Our DFT code | r2scan+rvv10 | 500 | Fr6Pd10 | 34.676 | 39 | −158164.38334 | −1.843 | 0.0053 |
| Our DFT code | r2scan+rvv10 | 500 | Fr6Pd10 | 34.580 | 39 | −158163.57991 | −2.401 | 0.0032 |
| Our DFT code | r2scan+rvv10 | 500 | Fr6Pd10 | 34.316 | 39 | −158163.58140 | −2.406 | 0.0038 |
| Our DFT code | r2scan+rvv10 | 500 | Fr6Pd10 | 33.861 | 39 | −158162.66149 | −2.799 | 0.0081 |
| Our DFT code | r2scan+rvv10 | 500 | Fr6Pd10 | 33.603 | 39 | −158162.66307 | −2.740 | 0.0024 |
| Our DFT code | r2scan+rvv10 | 500 | Fr6Pd10 | 33.605 | 39 | −158162.66329 | −2.711 | 0.0042 |
| Our DFT code | r2scan+rvv10 | 500 | Fr6Pd10 | 32.800 | 39 | −158161.72077 | −2.859 | 0.0038 |
| Our DFT code | r2scan+rvv10 | 500 | Fr6Pd10 | 32.384 | 39 | −158161.72258 | −2.807 | 0.0018 |
| Our DFT code | r2scan+rvv10 | 500 | Fr6Pd10 | 32.497 | 39 | −158161.72267 | −2.873 | 0.0102 |
| Our DFT code | r2scan+rvv10 | 500 | Fr6Pd10 | 31.285 | 39 | −158160.80409 | −2.524 | 0.0101 |
| Our DFT code | r2scan+rvv10 | 500 | Fr6Pd10 | 31.617 | 39 | −158160.81594 | −2.709 | 0.0034 |
| Our DFT code | r2scan+rvv10 | 500 | Fr6Pd10 | 31.634 | 39 | −158160.82534 | −2.791 | 0.0061 |
| Our DFT code | r2scan+rvv10 | 500 | Fr6Pd10 | 31.657 | 39 | −158160.82554 | −2.804 | 0.0051 |
| Our DFT code | r2scan+rvv10 | 500 | Fr6Pd10 | 30.684 | 39 | −158160.02710 | −2.582 | 0.0089 |
| Our DFT code | r2scan+rvv10 | 500 | Fr6Pd10 | 30.347 | 39 | −158160.05305 | −2.655 | 0.0037 |
| Our DFT code | r2scan+rvv10 | 500 | Fr6Pd10 | 29.620 | 39 | −158160.09444 | −2.574 | 0.0008 |
| Our DFT code | r2scan+rvv10 | 500 | Fr6Pd10 | 28.844 | 39 | −158160.17473 | −1.990 | 0.0105 |
| Our DFT code | r2scan+rvv10 | 500 | Fr6Pd10 | 28.025 | 39 | −158160.15666 | −1.373 | 0.0055 |
| Our DFT code | r2scan+rvv10 | 500 | Fr6Pd10 | 28.747 | 39 | −158160.21310 | −2.213 | 0.0085 |
| Our DFT code | r2scan+rvv10 | 500 | Fr6Pd10 | 29.068 | 39 | −158160.23579 | −2.386 | 0.0082 |
| Our DFT code | r2scan+rvv10 | 500 | Fr6Pd10 | 29.325 | 39 | −158160.27022 | −2.438 | 0.0057 |
| Our DFT code | r2scan+rvv10 | 500 | Fr6Pd10 | 29.516 | 39 | −158160.29259 | −2.511 | 0.0097 |
| Our DFT code | r2scan+rvv10 | 500 | Fr6Pd10 | 29.615 | 39 | −158160.29624 | −2.586 | 0.0016 |
| Our DFT code | r2scan+rvv10 | 500 | Fr6Pd10 | 29.564 | 39 | −158160.29690 | −2.564 | 0.0047 |
| Our DFT code | r2scan+rvv10 | 500 | Fr6Pd10 | 33.064 | 39 | −158162.18998 | −2.824 | 0.0078 |
| Our DFT code | r2scan+rvv10 | 500 | Fr6Pd10 | 33.011 | 39 | −158162.19009 | −2.790 | 0.0067 |
